# A comparison of methods: CsAlSnAs2

The nominal charges in CsAlSnAs2 are Cs +1, Al +3, Sn +2 and As -3.

VASP's OUTCAR for polymorph F1, relaxed in r2SCAN+D3(BJ)
  FREE ENERGIE OF THE ION-ELECTRON SYSTEM (eV)
  ---------------------------------------------------
  free  energy   TOTEN  =      -364.34235769 eV
  energy  without entropy=     -364.34235769  energy(sigma->0) =     -364.34235769
 Edisp (eV)   -2.75073
  in kB       0.87905    -3.74696     0.64327     0.00000     0.00000    -0.08784
  external pressure =       -0.74 kB  Pullay stress =        0.00 kB
 VOLUME and BASIS-vectors are now :
 -----------------------------------------------------------------------------
  energy-cutoff  :      600.00
  volume of cell :      608.13
      direct lattice vectors                 reciprocal lattice vectors
     0.000000000 -4.061934243  0.000000000    -0.051610448 -0.246188131 -0.020482365
    -9.684370607  2.030967122 -0.009046366    -0.103281321  0.000000000  0.023720917
    -3.551362106  2.030967122-15.462697563     0.000060424 -0.000000000 -0.064685646
  length of vectors
     4.061934243  9.895046404 15.994749644     0.252372268  0.105970341  0.064685675

VASP's OUTCAR for polymorph F1, relaxed in r2SCAN+D4
  FREE ENERGIE OF THE ION-ELECTRON SYSTEM (eV)
  ---------------------------------------------------
  free  energy   TOTEN  =      -363.44536914 eV
  energy  without entropy=     -363.44536914  energy(sigma->0) =     -363.44536914
  Edisp (eV):   -1.83448
  in kB       0.67203    -3.92006     0.35529    -0.00000     0.00000    -0.09481
  external pressure =       -0.96 kB  Pullay stress =        0.00 kB
 VOLUME and BASIS-vectors are now :
 -----------------------------------------------------------------------------
  energy-cutoff  :      600.00
  volume of cell :      613.85
      direct lattice vectors                 reciprocal lattice vectors
    -0.000000000 -4.071703541  0.000000000    -0.051408319 -0.245597448 -0.020344655
    -9.726492711  2.035851770  0.001113007    -0.102809256  0.000000000  0.023827194
    -3.592182067  2.035851770-15.499498628    -0.000007383 -0.000000000 -0.064516505
  length of vectors
     4.071703541  9.937270960 16.040041214     0.251743574  0.105534252  0.064516505

VASP's OUTCAR for polymorph F1, relaxed in r2SCAN+rVV10
  FREE ENERGIE OF THE ION-ELECTRON SYSTEM (eV)
  ---------------------------------------------------
  free  energy   TOTEN  =      -354.37670437 eV
  energy  without entropy=     -354.37670437  energy(sigma->0) =     -354.37670437
  in kB       0.68504    -4.11703     0.36737    -0.00000    -0.00000    -0.08189
  external pressure =       -1.02 kB  Pullay stress =        0.00 kB
 VOLUME and BASIS-vectors are now :
 -----------------------------------------------------------------------------
  energy-cutoff  :      600.00
  volume of cell :      608.63
      direct lattice vectors                 reciprocal lattice vectors
    -0.000000000 -4.065806370 -0.000000000    -0.051654090 -0.245953670 -0.020618301
    -9.671368152  2.032903185 -0.021062775    -0.103448884 -0.000000000  0.023370254
    -3.498426353  2.032903185-15.485852526     0.000140704  0.000000000 -0.064606856
  length of vectors
     4.065806370  9.882737522 16.005727436     0.252163573  0.106055836  0.064607009

VASP's OUTCAR for polymorph F2, relaxed in r2SCAN+D3(BJ)
  FREE ENERGIE OF THE ION-ELECTRON SYSTEM (eV)
  ---------------------------------------------------
  free  energy   TOTEN  =      -364.25345337 eV
  energy  without entropy=     -364.25345337  energy(sigma->0) =     -364.25345337
 Edisp (eV)   -2.72444
  in kB       1.01734    -3.77396     0.38606     0.00000     0.00000     0.10844
  external pressure =       -0.79 kB  Pullay stress =        0.00 kB
 VOLUME and BASIS-vectors are now :
 -----------------------------------------------------------------------------
  energy-cutoff  :      600.00
  volume of cell :      614.60
      direct lattice vectors                 reciprocal lattice vectors
     0.000000000 -4.082687750  0.000000000     0.000000000 -0.244936684  0.000000000
   -11.060541090 -0.000000000  0.021698827    -0.090423564 -0.000000000 -0.006154652
     0.926515283  0.000000000-13.612275479    -0.000144141 -0.000000000 -0.073472914
  length of vectors
     4.082687750 11.060562375 13.643770531     0.244936684  0.090632780  0.073473056

VASP's OUTCAR for polymorph F2, relaxed in r2SCAN+D4
  FREE ENERGIE OF THE ION-ELECTRON SYSTEM (eV)
  ---------------------------------------------------
  free  energy   TOTEN  =      -363.36546720 eV
  energy  without entropy=     -363.36546720  energy(sigma->0) =     -363.36546720
  Edisp (eV):   -1.81971
  in kB       1.04217    -3.72052     0.39108     0.00000     0.00000     0.07879
  external pressure =       -0.76 kB  Pullay stress =        0.00 kB
 VOLUME and BASIS-vectors are now :
 -----------------------------------------------------------------------------
  energy-cutoff  :      600.00
  volume of cell :      619.75
      direct lattice vectors                 reciprocal lattice vectors
     0.000000000 -4.091584562  0.000000000     0.000000000 -0.244404090  0.000000000
   -11.092682173  0.000000000  0.033655442    -0.090168428  0.000000000 -0.006231250
     0.943850846  0.000000000-13.657860606    -0.000222191  0.000000000 -0.073233264
  length of vectors
     4.091584562 11.092733228 13.690435010     0.244404090  0.090383483  0.073233601

VASP's OUTCAR for polymorph F2, relaxed in r2SCAN+rVV10
  FREE ENERGIE OF THE ION-ELECTRON SYSTEM (eV)
  ---------------------------------------------------
  free  energy   TOTEN  =      -354.27334445 eV
  energy  without entropy=     -354.27334445  energy(sigma->0) =     -354.27334445
  in kB       0.77676    -4.25256     0.03809     0.00000     0.00000     0.10157
  external pressure =       -1.15 kB  Pullay stress =        0.00 kB
 VOLUME and BASIS-vectors are now :
 -----------------------------------------------------------------------------
  energy-cutoff  :      600.00
  volume of cell :      615.12
      direct lattice vectors                 reciprocal lattice vectors
     0.000000000 -4.087001346  0.000000000     0.000000000 -0.244678167  0.000000000
   -11.056435378  0.000000000  0.018552060    -0.090454837 -0.000000000 -0.005824502
     0.876625014 -0.000000000-13.614033746    -0.000123264 -0.000000000 -0.073461553
  length of vectors
     4.087001346 11.056450942 13.642228053     0.244678167  0.090642166  0.073461656

VASP's OUTCAR for polymorph F3, relaxed in r2SCAN+D3(BJ)
  FREE ENERGIE OF THE ION-ELECTRON SYSTEM (eV)
  ---------------------------------------------------
  free  energy   TOTEN  =      -364.21772566 eV
  energy  without entropy=     -364.21772566  energy(sigma->0) =     -364.21772566
 Edisp (eV)   -2.74344
  in kB       1.02712    -3.87549     0.91113     0.00000     0.00000     0.12249
  external pressure =       -0.65 kB  Pullay stress =        0.00 kB
 VOLUME and BASIS-vectors are now :
 -----------------------------------------------------------------------------
  energy-cutoff  :      600.00
  volume of cell :      610.45
      direct lattice vectors                 reciprocal lattice vectors
     0.000000000 -4.018496279  0.000000000     0.000000000 -0.248849303  0.000000000
   -12.105916903  0.000000000  0.017272006    -0.082613023  0.000000000 -0.006159807
     0.935734371  0.000000000-12.549718681    -0.000113699  0.000000000 -0.079691539
  length of vectors
     4.018496279 12.105929224 12.584555526     0.248849303  0.082842349  0.079691620

VASP's OUTCAR for polymorph F3, relaxed in r2SCAN+D4
  FREE ENERGIE OF THE ION-ELECTRON SYSTEM (eV)
  ---------------------------------------------------
  free  energy   TOTEN  =      -363.32178050 eV
  energy  without entropy=     -363.32178050  energy(sigma->0) =     -363.32178050
  Edisp (eV):   -1.83091
  in kB       0.26642    -4.58681     0.12122     0.00000     0.00000     0.12683
  external pressure =       -1.40 kB  Pullay stress =        0.00 kB
 VOLUME and BASIS-vectors are now :
 -----------------------------------------------------------------------------
  energy-cutoff  :      600.00
  volume of cell :      615.82
      direct lattice vectors                 reciprocal lattice vectors
     0.000000000 -4.028032896  0.000000000     0.000000000 -0.248260137  0.000000000
   -12.153399093  0.000000000  0.031574637    -0.082297722  0.000000000 -0.006241195
     0.954180830  0.000000000-12.582031002    -0.000206526  0.000000000 -0.079494087
  length of vectors
     4.028032896 12.153440109 12.618160135     0.248260137  0.082534039  0.079494355

VASP's OUTCAR for polymorph F3, relaxed in r2SCAN+rVV10
  FREE ENERGIE OF THE ION-ELECTRON SYSTEM (eV)
  ---------------------------------------------------
  free  energy   TOTEN  =      -354.25396577 eV
  energy  without entropy=     -354.25396577  energy(sigma->0) =     -354.25396577
  in kB       0.95349    -3.86341     0.85296     0.00000     0.00000     0.18616
  external pressure =       -0.69 kB  Pullay stress =        0.00 kB
 VOLUME and BASIS-vectors are now :
 -----------------------------------------------------------------------------
  energy-cutoff  :      600.00
  volume of cell :      610.57
      direct lattice vectors                 reciprocal lattice vectors
    -0.000000000 -4.019533454  0.000000000     0.000000000 -0.248785092  0.000000000
   -12.096876117  0.000000000  0.018589319    -0.082675053  0.000000000 -0.005910608
     0.897823809 -0.000000000-12.558375740    -0.000122378  0.000000000 -0.079636881
  length of vectors
     4.019533454 12.096890400 12.590428461     0.248785092  0.082886064  0.079636975

VASP's OUTCAR for polymorph S49, relaxed in r2SCAN+D3(BJ)
  FREE ENERGIE OF THE ION-ELECTRON SYSTEM (eV)
  ---------------------------------------------------
  free  energy   TOTEN  =      -364.16829739 eV
  energy  without entropy=     -364.16829739  energy(sigma->0) =     -364.16829739
 Edisp (eV)   -2.72556
  in kB       1.35763    -3.70204     1.30199    -0.00000     0.00000     0.03867
  external pressure =       -0.35 kB  Pullay stress =        0.00 kB
 VOLUME and BASIS-vectors are now :
 -----------------------------------------------------------------------------
  energy-cutoff  :      600.00
  volume of cell :      614.93
      direct lattice vectors                 reciprocal lattice vectors
     0.000000000 -4.031305017  0.000000000    -0.042105461 -0.248058630 -0.036034304
   -11.848549251  2.015652508 -0.030842041    -0.084413113  0.000000000  0.005606829
    -0.855261242  2.015652508-12.876308825     0.000202191 -0.000000000 -0.077675438
  length of vectors
     4.031305017 12.018815484 13.061150630     0.254174005  0.084599114  0.077675701

VASP's OUTCAR for polymorph S49, relaxed in r2SCAN+D4
  FREE ENERGIE OF THE ION-ELECTRON SYSTEM (eV)
  ---------------------------------------------------
  free  energy   TOTEN  =      -363.28109576 eV
  energy  without entropy=     -363.28109576  energy(sigma->0) =     -363.28109576
  Edisp (eV):   -1.81526
  in kB       0.54488    -4.33994     0.00065     0.00000     0.00000    -0.06884
  external pressure =       -1.26 kB  Pullay stress =        0.00 kB
 VOLUME and BASIS-vectors are now :
 -----------------------------------------------------------------------------
  energy-cutoff  :      600.00
  volume of cell :      622.47
      direct lattice vectors                 reciprocal lattice vectors
     0.000000000 -4.043443330  0.000000000    -0.041809713 -0.247313964 -0.035566847
   -11.877967705  2.021721665 -0.095189168    -0.084237760  0.000000000  0.006023662
    -0.927310941  2.021721665-12.967958418     0.000618333 -0.000000000 -0.077157356
  length of vectors
     4.043443330 12.049171601 13.157325321     0.253332291  0.084452855  0.077159834

VASP's OUTCAR for polymorph S49, relaxed in r2SCAN+rVV10
  FREE ENERGIE OF THE ION-ELECTRON SYSTEM (eV)
  ---------------------------------------------------
  free  energy   TOTEN  =      -354.20833157 eV
  energy  without entropy=     -354.20833157  energy(sigma->0) =     -354.20833157
  in kB       1.41207    -0.16334     1.18526    -0.00000     0.00000    -0.16220
  external pressure =        0.81 kB  Pullay stress =        0.00 kB
 VOLUME and BASIS-vectors are now :
 -----------------------------------------------------------------------------
  energy-cutoff  :      600.00
  volume of cell :      613.53
      direct lattice vectors                 reciprocal lattice vectors
     0.000000000 -4.016036071  0.000000000    -0.042298826 -0.249001748 -0.035972053
   -11.849544076  2.008018036  0.033965310    -0.084375320  0.000000000  0.005621094
    -0.858727852  2.008018036-12.889918200    -0.000222331 -0.000000000 -0.077565200
  length of vectors
     4.016036071 12.018526735 13.073620048     0.255117717  0.084562352  0.077565518

VASP's OUTCAR for polymorph S53, relaxed in r2SCAN+D3(BJ)
  FREE ENERGIE OF THE ION-ELECTRON SYSTEM (eV)
  ---------------------------------------------------
  free  energy   TOTEN  =      -728.33905387 eV
  energy  without entropy=     -728.33905387  energy(sigma->0) =     -728.33905387
 Edisp (eV)   -5.44357
  in kB       0.31097     0.74373     0.30998     0.00000     0.00000     0.00372
  external pressure =        0.45 kB  Pullay stress =        0.00 kB
 VOLUME and BASIS-vectors are now :
 -----------------------------------------------------------------------------
  energy-cutoff  :      600.00
  volume of cell :     1232.94
      direct lattice vectors                 reciprocal lattice vectors
     0.000000000 -4.027382516  0.000000000    -0.000000000 -0.248300229  0.000000000
   -16.705879644  0.000000000 -0.049760634    -0.059802159 -0.000000000 -0.019138326
     5.858981072 -0.000000000-18.307751667     0.000162543  0.000000000 -0.054569653
  length of vectors
     4.027382516 16.705953753 19.222419991     0.248300229  0.062789917  0.054569896

VASP's OUTCAR for polymorph S53, relaxed in r2SCAN+D4
  FREE ENERGIE OF THE ION-ELECTRON SYSTEM (eV)
  ---------------------------------------------------
  free  energy   TOTEN  =      -726.57038660 eV
  energy  without entropy=     -726.57038660  energy(sigma->0) =     -726.57038660
  Edisp (eV):   -3.62887
  in kB      -1.00890    -1.00901    -1.03362     0.00000     0.00000     0.00904
  external pressure =       -1.02 kB  Pullay stress =        0.00 kB
 VOLUME and BASIS-vectors are now :
 -----------------------------------------------------------------------------
  energy-cutoff  :      600.00
  volume of cell :     1247.08
      direct lattice vectors                 reciprocal lattice vectors
     0.000000000 -4.041634440  0.000000000     0.000000000 -0.247424653  0.000000000
   -16.746425207  0.000000000 -0.050157538    -0.059657177  0.000000000 -0.019050979
     5.878348859  0.000000000-18.407751760     0.000162554  0.000000000 -0.054273029
  length of vectors
     4.041634440 16.746500321 19.323568774     0.247424653  0.062625223  0.054273273

VASP's OUTCAR for polymorph S53, relaxed in r2SCAN+rVV10
  FREE ENERGIE OF THE ION-ELECTRON SYSTEM (eV)
  ---------------------------------------------------
  free  energy   TOTEN  =      -708.39260103 eV
  energy  without entropy=     -708.39260103  energy(sigma->0) =     -708.39260103
  in kB      -0.83732    -1.21504    -0.84099     0.00000     0.00000     0.01339
  external pressure =       -0.96 kB  Pullay stress =        0.00 kB
 VOLUME and BASIS-vectors are now :
 -----------------------------------------------------------------------------
  energy-cutoff  :      600.00
  volume of cell :     1234.72
      direct lattice vectors                 reciprocal lattice vectors
     0.000000000 -4.033748760  0.000000000     0.000000000 -0.247908350  0.000000000
   -16.729453787 -0.000000000 -0.052551117    -0.059714640 -0.000000000 -0.019156379
     5.863740633  0.000000000-18.278567109     0.000171680  0.000000000 -0.054653809
  length of vectors
     4.033748760 16.729536324 19.196079542     0.247908350  0.062712081  0.054654078

VASP's OUTCAR for polymorph S57, relaxed in r2SCAN+D3(BJ)
  FREE ENERGIE OF THE ION-ELECTRON SYSTEM (eV)
  ---------------------------------------------------
  free  energy   TOTEN  =     -1092.16354279 eV
  energy  without entropy=    -1092.16354279  energy(sigma->0) =    -1092.16354279
 Edisp (eV)   -8.24806
  in kB       6.96481   -11.55758     2.91909     0.00000     0.00000    -0.34751
  external pressure =       -0.56 kB  Pullay stress =        0.00 kB
 VOLUME and BASIS-vectors are now :
 -----------------------------------------------------------------------------
  energy-cutoff  :      600.00
  volume of cell :     1828.15
      direct lattice vectors                 reciprocal lattice vectors
     0.000000000 -4.134049298  0.000000000    -0.000000000 -0.241893584  0.000000000
   -13.607307129  0.000000000 -0.023296884    -0.073474152 -0.000000000 -0.009213400
     4.074330707 -0.000000000-32.491588056     0.000052682  0.000000000 -0.030770591
  length of vectors
     4.134049298 13.607327072 32.746045030     0.241893584  0.074049563  0.030770636

VASP's OUTCAR for polymorph S57, relaxed in r2SCAN+D4
  FREE ENERGIE OF THE ION-ELECTRON SYSTEM (eV)
  ---------------------------------------------------
  free  energy   TOTEN  =     -1089.50109995 eV
  energy  without entropy=    -1089.50109995  energy(sigma->0) =    -1089.50109995
  Edisp (eV):   -5.51195
  in kB       6.60560   -11.29510     2.67513     0.00000     0.00000    -0.35083
  external pressure =       -0.67 kB  Pullay stress =        0.00 kB
 VOLUME and BASIS-vectors are now :
 -----------------------------------------------------------------------------
  energy-cutoff  :      600.00
  volume of cell :     1844.01
      direct lattice vectors                 reciprocal lattice vectors
     0.000000000 -4.141373917  0.000000000     0.000000000 -0.241465760  0.000000000
   -13.646993322  0.000000000 -0.008828430    -0.073270226  0.000000000 -0.009255272
     4.121058211  0.000000000-32.624742104     0.000019827  0.000000000 -0.030649079
  length of vectors
     4.141373917 13.646996178 32.883991822     0.241465760  0.073852462  0.030649085

VASP's OUTCAR for polymorph S57, relaxed in r2SCAN+rVV10
  FREE ENERGIE OF THE ION-ELECTRON SYSTEM (eV)
  ---------------------------------------------------
  free  energy   TOTEN  =     -1062.43280214 eV
  energy  without entropy=    -1062.43280214  energy(sigma->0) =    -1062.43280214
  in kB      -0.60676    -0.34071    -0.57343     0.00000     0.00000     0.05953
  external pressure =       -0.51 kB  Pullay stress =        0.00 kB
 VOLUME and BASIS-vectors are now :
 -----------------------------------------------------------------------------
  energy-cutoff  :      600.00
  volume of cell :     1833.95
      direct lattice vectors                 reciprocal lattice vectors
     0.000000000 -4.060342866 -0.000000000     0.000000000 -0.246284620  0.000000000
   -13.726820485 -0.000000000  0.049892302    -0.072882648  0.000000000 -0.008959708
     4.046856436  0.000000000-32.919108304    -0.000110461  0.000000000 -0.030391073
  length of vectors
     4.060342866 13.726911156 33.166922355     0.246284620  0.073431306  0.030391274

VASP's OUTCAR for polymorph S58, relaxed in r2SCAN+D3(BJ)
  FREE ENERGIE OF THE ION-ELECTRON SYSTEM (eV)
  ---------------------------------------------------
  free  energy   TOTEN  =     -1092.32390428 eV
  energy  without entropy=    -1092.32390428  energy(sigma->0) =    -1092.32390428
 Edisp (eV)   -8.23288
  in kB      -0.64538    -0.81011    -0.50918     0.00000     0.00000    -0.10146
  external pressure =       -0.65 kB  Pullay stress =        0.00 kB
 VOLUME and BASIS-vectors are now :
 -----------------------------------------------------------------------------
  energy-cutoff  :      600.00
  volume of cell :     1831.88
      direct lattice vectors                 reciprocal lattice vectors
     0.000000000 -4.060706268  0.000000000     0.000000000 -0.246262579  0.000000000
   -11.129126238  0.000000000 -0.026733546    -0.089826186  0.000000000 -0.011709343
     5.282345250  0.000000000-40.522593577     0.000059260  0.000000000 -0.024669866
  length of vectors
     4.060706268 11.129158347 40.865434802     0.246262579  0.090586160  0.024669938

VASP's OUTCAR for polymorph S58, relaxed in r2SCAN+D4
  FREE ENERGIE OF THE ION-ELECTRON SYSTEM (eV)
  ---------------------------------------------------
  free  energy   TOTEN  =     -1089.39182477 eV
  energy  without entropy=    -1089.39182477  energy(sigma->0) =    -1089.39182477
  Edisp (eV):   -5.49505
  in kB       7.06008   -10.67777     1.03044     0.00000     0.00000     0.31325
  external pressure =       -0.86 kB  Pullay stress =        0.00 kB
 VOLUME and BASIS-vectors are now :
 -----------------------------------------------------------------------------
  energy-cutoff  :      600.00
  volume of cell :     1848.95
      direct lattice vectors                 reciprocal lattice vectors
     0.000000000 -4.158954590  0.000000000     0.000000000 -0.240445039  0.000000000
   -10.914903942  0.000000000  0.057232233    -0.091678461  0.000000000 -0.011559815
     5.139157701  0.000000000-40.757576966    -0.000128736  0.000000000 -0.024551548
  length of vectors
     4.158954590 10.915053990 41.080299683     0.240445039  0.092404380  0.024551885

VASP's OUTCAR for polymorph S58, relaxed in r2SCAN+rVV10
  FREE ENERGIE OF THE ION-ELECTRON SYSTEM (eV)
  ---------------------------------------------------
  free  energy   TOTEN  =     -1062.39973511 eV
  energy  without entropy=    -1062.39973511  energy(sigma->0) =    -1062.39973511
  in kB      -1.12945    -1.02278    -0.97073     0.00000     0.00000    -0.14239
  external pressure =       -1.04 kB  Pullay stress =        0.00 kB
 VOLUME and BASIS-vectors are now :
 -----------------------------------------------------------------------------
  energy-cutoff  :      600.00
  volume of cell :     1830.81
      direct lattice vectors                 reciprocal lattice vectors
    -0.000000000 -4.060772699 -0.000000000    -0.000000000 -0.246258551  0.000000000
   -11.129723201  0.000000000 -0.032356066    -0.089816314  0.000000000 -0.011413212
     5.145662418 -0.000000000-40.493810613     0.000071767  0.000000000 -0.024686012
  length of vectors
     4.060772699 11.129770233 40.819438258     0.246258551  0.090538564  0.024686117

VASP's OUTCAR for polymorph S168, relaxed in r2SCAN+D3(BJ)
  FREE ENERGIE OF THE ION-ELECTRON SYSTEM (eV)
  ---------------------------------------------------
  free  energy   TOTEN  =      -182.05537178 eV
  energy  without entropy=     -182.05537178  energy(sigma->0) =     -182.05537178
 Edisp (eV)   -1.36256
  in kB      -0.16641    -1.06789    -0.05063     0.00000    -0.00000     0.01603
  external pressure =       -0.43 kB  Pullay stress =        0.00 kB
 VOLUME and BASIS-vectors are now :
 -----------------------------------------------------------------------------
  energy-cutoff  :      600.00
  volume of cell :      305.00
      direct lattice vectors                 reciprocal lattice vectors
     0.000000000 -4.026253709 -0.000000000    -0.063829950 -0.248369843 -0.025714864
    -7.842448780  2.013126855  0.022676111    -0.127659900  0.000000000 -0.051429728
     3.895928233 -0.000000000 -9.670550965    -0.000299345  0.000000000 -0.103527320
  length of vectors
     4.026253709  8.096739888 10.425824320     0.257726785  0.137630182  0.103527753

VASP's OUTCAR for polymorph S168, relaxed in r2SCAN+D4
  FREE ENERGIE OF THE ION-ELECTRON SYSTEM (eV)
  ---------------------------------------------------
  free  energy   TOTEN  =      -181.60726089 eV
  energy  without entropy=     -181.60726089  energy(sigma->0) =     -181.60726089
  Edisp (eV):   -0.90198
  in kB      -0.26682    -1.19521    -0.18060     0.00000     0.00000     0.00154
  external pressure =       -0.55 kB  Pullay stress =        0.00 kB
 VOLUME and BASIS-vectors are now :
 -----------------------------------------------------------------------------
  energy-cutoff  :      600.00
  volume of cell :      308.59
      direct lattice vectors                 reciprocal lattice vectors
     0.000000000 -4.036264490 -0.000000000    -0.063520745 -0.247753833 -0.025746806
    -7.886878531  2.018132245  0.038078427    -0.127041489  0.000000000 -0.051493611
     3.936862164 -0.000000000 -9.712755015    -0.000498061  0.000000000 -0.103159278
  length of vectors
     4.036264490  8.141078595 10.480290725     0.257059808  0.137080750  0.103160480

VASP's OUTCAR for polymorph S168, relaxed in r2SCAN+rVV10
  FREE ENERGIE OF THE ION-ELECTRON SYSTEM (eV)
  ---------------------------------------------------
  free  energy   TOTEN  =      -177.07824490 eV
  energy  without entropy=     -177.07824490  energy(sigma->0) =     -177.07824490
  in kB      -0.26497    -1.83164     0.25445     0.00000     0.00000    -0.35793
  external pressure =       -0.61 kB  Pullay stress =        0.00 kB
 VOLUME and BASIS-vectors are now :
 -----------------------------------------------------------------------------
  energy-cutoff  :      600.00
  volume of cell :      304.36
      direct lattice vectors                 reciprocal lattice vectors
     0.000000000 -4.032493326  0.000000000    -0.064027975 -0.247985531 -0.025364318
    -7.817719615  2.016246663  0.021792719    -0.128055950 -0.000000000 -0.050728635
     3.828815186  0.000000000 -9.665203203    -0.000288736 -0.000000000 -0.103578320
  length of vectors
     4.032493326  8.073565848 10.395959729     0.257370849  0.137737870  0.103578723

VASP's OUTCAR for polymorph S63, relaxed in r2SCAN+D3(BJ)
  FREE ENERGIE OF THE ION-ELECTRON SYSTEM (eV)
  ---------------------------------------------------
  free  energy   TOTEN  =      -364.08609122 eV
  energy  without entropy=     -364.08609122  energy(sigma->0) =     -364.08609122
 Edisp (eV)   -2.70667
  in kB       1.00617    -4.46018     0.11709    -0.00000    -0.00000    -0.06409
  external pressure =       -1.11 kB  Pullay stress =        0.00 kB
 VOLUME and BASIS-vectors are now :
 -----------------------------------------------------------------------------
  energy-cutoff  :      600.00
  volume of cell :      619.56
      direct lattice vectors                 reciprocal lattice vectors
    -0.000000000 -4.057537798 -0.000000000    -0.042662428 -0.246454882 -0.035440077
   -11.706425562  2.028768899 -0.016237633    -0.085431197 -0.000000000  0.005785747
    -0.883449032  2.028768899-13.044834048     0.000106341  0.000000000 -0.076665900
  length of vectors
     4.057537798 11.880932890 13.231178359     0.252618469  0.085626890  0.076665974

VASP's OUTCAR for polymorph S63, relaxed in r2SCAN+D4
  FREE ENERGIE OF THE ION-ELECTRON SYSTEM (eV)
  ---------------------------------------------------
  free  energy   TOTEN  =      -363.20412567 eV
  energy  without entropy=     -363.20412567  energy(sigma->0) =     -363.20412567
  Edisp (eV):   -1.80874
  in kB       0.60929    -4.71504    -0.27084    -0.00000    -0.00000    -0.07559
  external pressure =       -1.46 kB  Pullay stress =        0.00 kB
 VOLUME and BASIS-vectors are now :
 -----------------------------------------------------------------------------
  energy-cutoff  :      600.00
  volume of cell :      624.66
      direct lattice vectors                 reciprocal lattice vectors
     0.000000000 -4.066865187 -0.000000000    -0.042515514 -0.245889636 -0.035305475
   -11.740353909  2.033432593 -0.024155553    -0.085188294 -0.000000000  0.005825373
    -0.894757062  2.033432593-13.084626402     0.000157266  0.000000000 -0.076436322
  length of vectors
     4.066865187 11.915172744 13.271883302     0.252023329  0.085387237  0.076436484

VASP's OUTCAR for polymorph S63, relaxed in r2SCAN+rVV10
  FREE ENERGIE OF THE ION-ELECTRON SYSTEM (eV)
  ---------------------------------------------------
  free  energy   TOTEN  =      -354.10857004 eV
  energy  without entropy=     -354.10857004  energy(sigma->0) =     -354.10857004
  in kB      -2.33001    -1.02270    -1.13343    -0.01347    -0.01890     0.00736
  external pressure =       -1.50 kB  Pullay stress =        0.00 kB
 VOLUME and BASIS-vectors are now :
 -----------------------------------------------------------------------------
  energy-cutoff  :      600.00
  volume of cell :      620.94
      direct lattice vectors                 reciprocal lattice vectors
     4.041345368 -0.000138144 -0.000428593     0.247448151  0.042498640  0.040992873
    -2.014856930 11.757959025 -0.027435218     0.000003486  0.085062105  0.005457150
    -2.021181980 -0.838409342 13.069808391     0.000008122  0.000179950  0.076525015
  length of vectors
     4.041345393 11.929375574 13.251716802     0.254395632  0.085236977  0.076525227

VASP's OUTCAR for polymorph S306, relaxed in r2SCAN+D3(BJ)
  FREE ENERGIE OF THE ION-ELECTRON SYSTEM (eV)
  ---------------------------------------------------
  free  energy   TOTEN  =      -181.99957997 eV
  energy  without entropy=     -181.99957997  energy(sigma->0) =     -181.99957997
 Edisp (eV)   -1.36524
  in kB      -0.51367    -1.11287     0.43972     0.00000     0.00000     0.32640
  external pressure =       -0.40 kB  Pullay stress =        0.00 kB
 VOLUME and BASIS-vectors are now :
 -----------------------------------------------------------------------------
  energy-cutoff  :      600.00
  volume of cell :      304.89
      direct lattice vectors                 reciprocal lattice vectors
     0.000000000 -4.021384635  0.000000000    -0.065885977 -0.248670568 -0.003743261
    -7.588819261  2.010692318 -0.000861622    -0.131771955  0.000000000 -0.007486521
     0.567599073  0.000000000 -9.990439437     0.000011365  0.000000000 -0.100095051
  length of vectors
     4.021384635  7.850672717 10.006550297     0.257278109  0.131984454  0.100095052

VASP's OUTCAR for polymorph S306, relaxed in r2SCAN+D4
  FREE ENERGIE OF THE ION-ELECTRON SYSTEM (eV)
  ---------------------------------------------------
  free  energy   TOTEN  =      -181.55188151 eV
  energy  without entropy=     -181.55188151  energy(sigma->0) =     -181.55188151
  Edisp (eV):   -0.90637
  in kB      -0.43954    -1.09749     0.49411     0.00000     0.00000     0.33704
  external pressure =       -0.35 kB  Pullay stress =        0.00 kB
 VOLUME and BASIS-vectors are now :
 -----------------------------------------------------------------------------
  energy-cutoff  :      600.00
  volume of cell :      308.05
      direct lattice vectors                 reciprocal lattice vectors
     0.000000000 -4.030056707  0.000000000    -0.065542090 -0.248135466 -0.003700739
    -7.628431698  2.015028353 -0.004497537    -0.131084180  0.000000000 -0.007401478
     0.565762703  0.000000000-10.019963728     0.000058838  0.000000000 -0.099797438
  length of vectors
     4.030056707  7.890077925 10.035923503     0.256672302  0.131292970  0.099797456

VASP's OUTCAR for polymorph S306, relaxed in r2SCAN+rVV10
  FREE ENERGIE OF THE ION-ELECTRON SYSTEM (eV)
  ---------------------------------------------------
  free  energy   TOTEN  =      -177.03453161 eV
  energy  without entropy=     -177.03453161  energy(sigma->0) =     -177.03453161
  in kB      -0.24888    -1.07511     0.53759     0.00000    -0.00000     0.32022
  external pressure =       -0.26 kB  Pullay stress =        0.00 kB
 VOLUME and BASIS-vectors are now :
 -----------------------------------------------------------------------------
  energy-cutoff  :      600.00
  volume of cell :      304.27
      direct lattice vectors                 reciprocal lattice vectors
     0.000000000 -4.024430238 -0.000000000    -0.066120985 -0.248482379 -0.003452803
    -7.563663706  2.012215119  0.033855453    -0.132241970  0.000000000 -0.006905607
     0.522111060 -0.000000000 -9.998396944    -0.000447783  0.000000000 -0.100039416
  length of vectors
     4.024430238  7.826823400 10.012019847     0.257152483  0.132422151  0.100040418

VASP's OUTCAR for polymorph S506, relaxed in r2SCAN+D3(BJ)
  FREE ENERGIE OF THE ION-ELECTRON SYSTEM (eV)
  ---------------------------------------------------
  free  energy   TOTEN  =      -363.85995190 eV
  energy  without entropy=     -363.85995190  energy(sigma->0) =     -363.85995190
 Edisp (eV)   -2.73985
  in kB       0.70801    -4.19182     1.14932     0.00000     0.00000     0.00000
  external pressure =       -0.78 kB  Pullay stress =        0.00 kB
 VOLUME and BASIS-vectors are now :
 -----------------------------------------------------------------------------
  energy-cutoff  :      600.00
  volume of cell :      607.30
      direct lattice vectors                 reciprocal lattice vectors
     0.000000000 -4.047992297  0.000000000     0.000000000 -0.247036043  0.000000000
    -9.945129330  0.000000000  0.000000000    -0.100551734  0.000000000  0.000000000
     0.000000000  0.000000000-15.085193918     0.000000000  0.000000000 -0.066290165
  length of vectors
     4.047992297  9.945129330 15.085193918     0.247036043  0.100551734  0.066290165

VASP's OUTCAR for polymorph S506, relaxed in r2SCAN+D4
  FREE ENERGIE OF THE ION-ELECTRON SYSTEM (eV)
  ---------------------------------------------------
  free  energy   TOTEN  =      -362.96253647 eV
  energy  without entropy=     -362.96253647  energy(sigma->0) =     -362.96253647
  Edisp (eV):   -1.82154
  in kB       1.60210    -3.26940     2.03699    -0.00000     0.00000     0.00000
  external pressure =        0.12 kB  Pullay stress =        0.00 kB
 VOLUME and BASIS-vectors are now :
 -----------------------------------------------------------------------------
  energy-cutoff  :      600.00
  volume of cell :      612.72
      direct lattice vectors                 reciprocal lattice vectors
     0.000000000 -4.055763148  0.000000000    -0.000000000 -0.246562722 -0.000000000
    -9.971897022  0.000000000  0.000000000    -0.100281822 -0.000000000 -0.000000000
     0.000000000  0.000000000-15.149911787    -0.000000000 -0.000000000 -0.066006985
  length of vectors
     4.055763148  9.971897022 15.149911787     0.246562722  0.100281822  0.066006985

VASP's OUTCAR for polymorph S506, relaxed in r2SCAN+rVV10
  FREE ENERGIE OF THE ION-ELECTRON SYSTEM (eV)
  ---------------------------------------------------
  free  energy   TOTEN  =      -353.92446924 eV
  energy  without entropy=     -353.92446924  energy(sigma->0) =     -353.92446924
  in kB       0.92465    -4.21808     1.55268     0.00000     0.00000     0.00000
  external pressure =       -0.58 kB  Pullay stress =        0.00 kB
 VOLUME and BASIS-vectors are now :
 -----------------------------------------------------------------------------
  energy-cutoff  :      600.00
  volume of cell :      607.02
      direct lattice vectors                 reciprocal lattice vectors
     0.000000000 -4.054320000  0.000000000    -0.000000000 -0.246650486 -0.000000000
    -9.953308008  0.000000000  0.000000000    -0.100469110 -0.000000000 -0.000000000
     0.000000000  0.000000000-15.042371318    -0.000000000 -0.000000000 -0.066478880
  length of vectors
     4.054320000  9.953308008 15.042371318     0.246650486  0.100469110  0.066478880

VASP's OUTCAR for AlAs, relaxed in r2SCAN+D3(BJ)
  FREE ENERGIE OF THE ION-ELECTRON SYSTEM (eV)
  ---------------------------------------------------
  free  energy   TOTEN  =       -23.02559960 eV
  energy  without entropy=      -23.02559960  energy(sigma->0) =      -23.02559960
 Edisp (eV)   -0.29958
  in kB      -0.86033    -0.86033    -0.86033     0.00000    -0.00000     0.00000
  external pressure =       -0.86 kB  Pullay stress =        0.00 kB
 VOLUME and BASIS-vectors are now :
 -----------------------------------------------------------------------------
  energy-cutoff  :      600.00
  volume of cell :       45.11
      direct lattice vectors                 reciprocal lattice vectors
     0.000000000  2.825441627  2.825441627    -0.176963486  0.176963486  0.176963486
     2.825441627  0.000000000  2.825441627     0.176963486 -0.176963486  0.176963486
     2.825441627  2.825441627  0.000000000     0.176963486  0.176963486 -0.176963486
  length of vectors
     3.995777869  3.995777869  3.995777869     0.306509749  0.306509749  0.306509749

VASP's OUTCAR for AlAs, relaxed in r2SCAN+D4
  FREE ENERGIE OF THE ION-ELECTRON SYSTEM (eV)
  ---------------------------------------------------
  free  energy   TOTEN  =       -22.96277012 eV
  energy  without entropy=      -22.96277012  energy(sigma->0) =      -22.96277012
  Edisp (eV):   -0.23587
  in kB      -0.76687    -0.76687    -0.76687    -0.00000    -0.00000    -0.00000
  external pressure =       -0.77 kB  Pullay stress =        0.00 kB
 VOLUME and BASIS-vectors are now :
 -----------------------------------------------------------------------------
  energy-cutoff  :      600.00
  volume of cell :       45.28
      direct lattice vectors                 reciprocal lattice vectors
     0.000000000  2.828869249  2.828869249    -0.176749067  0.176749067  0.176749067
     2.828869249  0.000000000  2.828869249     0.176749067 -0.176749067  0.176749067
     2.828869249  2.828869249  0.000000000     0.176749067  0.176749067 -0.176749067
  length of vectors
     4.000625258  4.000625258  4.000625258     0.306138364  0.306138364  0.306138364

VASP's OUTCAR for AlAs, relaxed in r2SCAN+rVV10
  FREE ENERGIE OF THE ION-ELECTRON SYSTEM (eV)
  ---------------------------------------------------
  free  energy   TOTEN  =       -22.18685333 eV
  energy  without entropy=      -22.18685333  energy(sigma->0) =      -22.18685333
  in kB      -0.86458    -0.86458    -0.86458     0.00000     0.00000     0.00000
  external pressure =       -0.86 kB  Pullay stress =        0.00 kB
 VOLUME and BASIS-vectors are now :
 -----------------------------------------------------------------------------
  energy-cutoff  :      600.00
  volume of cell :       45.39
      direct lattice vectors                 reciprocal lattice vectors
     0.000000000  2.831195300  2.831195300    -0.176603854  0.176603854  0.176603854
     2.831195300  0.000000000  2.831195300     0.176603854 -0.176603854  0.176603854
     2.831195300  2.831195300 -0.000000000     0.176603854  0.176603854 -0.176603854
  length of vectors
     4.003914791  4.003914791  4.003914791     0.305886847  0.305886847  0.305886847

VASP's OUTCAR for CsSnAs, relaxed in r2SCAN+D3(BJ)
  FREE ENERGIE OF THE ION-ELECTRON SYSTEM (eV)
  ---------------------------------------------------
  free  energy   TOTEN  =      -272.17021563 eV
  energy  without entropy=     -272.17021563  energy(sigma->0) =     -272.17021563
 Edisp (eV)   -1.55903
  in kB       0.60396    -4.41660     1.07635     0.00000     0.00000     0.00000
  external pressure =       -0.91 kB  Pullay stress =        0.00 kB
 VOLUME and BASIS-vectors are now :
 -----------------------------------------------------------------------------
  energy-cutoff  :      600.00
  volume of cell :      431.18
      direct lattice vectors                 reciprocal lattice vectors
     0.000000000 -4.190276413  0.000000000     0.000000000 -0.238647741  0.000000000
    -8.212000233  0.000000000  0.000000000    -0.121773012  0.000000000  0.000000000
     0.000000000  0.000000000-12.530425304     0.000000000  0.000000000 -0.079805751
  length of vectors
     4.190276413  8.212000233 12.530425304     0.238647741  0.121773012  0.079805751

VASP's OUTCAR for CsSnAs, relaxed in r2SCAN+D4
  FREE ENERGIE OF THE ION-ELECTRON SYSTEM (eV)
  ---------------------------------------------------
  free  energy   TOTEN  =      -271.55861131 eV
  energy  without entropy=     -271.55861131  energy(sigma->0) =     -271.55861131
  Edisp (eV):   -0.93063
  in kB       0.10274    -4.71151     0.66768     0.00000     0.00000     0.00000
  external pressure =       -1.31 kB  Pullay stress =        0.00 kB
 VOLUME and BASIS-vectors are now :
 -----------------------------------------------------------------------------
  energy-cutoff  :      600.00
  volume of cell :      437.05
      direct lattice vectors                 reciprocal lattice vectors
     0.000000000 -4.202121001  0.000000000     0.000000000 -0.237975061  0.000000000
    -8.258098365  0.000000000  0.000000000    -0.121093254  0.000000000  0.000000000
     0.000000000  0.000000000-12.594490712     0.000000000  0.000000000 -0.079399797
  length of vectors
     4.202121001  8.258098365 12.594490712     0.237975061  0.121093254  0.079399797

VASP's OUTCAR for CsSnAs, relaxed in r2SCAN+rVV10
  FREE ENERGIE OF THE ION-ELECTRON SYSTEM (eV)
  ---------------------------------------------------
  free  energy   TOTEN  =      -265.55459992 eV
  energy  without entropy=     -265.55459992  energy(sigma->0) =     -265.55459992
  in kB       0.42339    -4.53272     0.79795    -0.00000     0.00000     0.00000
  external pressure =       -1.10 kB  Pullay stress =        0.00 kB
 VOLUME and BASIS-vectors are now :
 -----------------------------------------------------------------------------
  energy-cutoff  :      600.00
  volume of cell :      428.97
      direct lattice vectors                 reciprocal lattice vectors
     0.000000000 -4.190990024  0.000000000    -0.000000000 -0.238607106 -0.000000000
    -8.195306435  0.000000000  0.000000000    -0.122021063 -0.000000000 -0.000000000
     0.000000000  0.000000000-12.489465344    -0.000000000 -0.000000000 -0.080067479
  length of vectors
     4.190990024  8.195306435 12.489465344     0.238607106  0.122021063  0.080067479
